# A search for hops corrected by DFT for F1-1: Y3Ga5B8O24

Its self-consistent runs
| Program | Functional | Cutoff (eV) | Cell | Å³/atom | k-points | Energy (eV) | Pressure (GPa) | Largest force (eV/Å) |
| --- | --- | --- | --- | --- | --- | --- | --- | --- |
| VASP | r2scan+rvv10 (charge -3) | 600 | Y6Ga9B16O48 | 9.812 | 1 | −811.26449 | 8.693 | 1.3459 |
| VASP | r2scan+rvv10 (charge -3) | 600 | Y6Ga9B16O48 | 9.812 | 1 | −811.40612 | 8.894 | 1.1776 |
| VASP | r2scan+rvv10 (charge -3) | 600 | Y6Ga9B16O48 | 9.812 | 1 | −811.61368 | 8.301 | 0.1984 |
| VASP | r2scan+rvv10 (charge -3) | 600 | Y6Ga9B16O48 | 9.812 | 1 | −811.32305 | 7.251 | 1.9060 |
| VASP | r2scan+rvv10 (charge -3) | 600 | Y6Ga9B16O48 | 9.812 | 1 | −811.36090 | 7.140 | 1.7136 |
| VASP | r2scan+rvv10 (charge -3) | 600 | Y6Ga9B16O48 | 9.812 | 1 | −811.69939 | 7.391 | 0.8537 |
| VASP | r2scan+rvv10 (charge -3) | 600 | Y6Ga9B16O48 | 9.812 | 1 | −811.69861 | 7.482 | 0.6357 |
| VASP | r2scan+rvv10 (charge -3) | 600 | Y6Ga9B16O48 | 9.812 | 1 | −811.75969 | 7.269 | 0.2514 |
| VASP | r2scan+rvv10 (charge -3) | 600 | Y6Ga9B16O48 | 9.812 | 1 | −808.87559 | 9.142 | 2.0111 |
| VASP | r2scan+rvv10 (charge -3) | 600 | Y6Ga9B16O48 | 9.812 | 1 | −808.87487 | 8.769 | 2.0512 |
| VASP | r2scan+rvv10 (charge -3) | 600 | Y6Ga9B16O48 | 9.812 | 1 | −809.10480 | 8.902 | 0.5548 |
| VASP | r2scan+rvv10 (charge -3) | 600 | Y6Ga9B16O48 | 9.812 | 1 | −809.11615 | 8.765 | 0.4713 |
| VASP | r2scan+rvv10 (charge -3) | 600 | Y6Ga9B16O48 | 9.812 | 1 | −809.13784 | 8.904 | 0.0925 |
| VASP | r2scan+rvv10 (charge -3) | 600 | Y6Ga9B16O48 | 9.812 | 1 | −809.11521 | 8.658 | 0.9228 |
| VASP | r2scan+rvv10 (charge -3) | 600 | Y6Ga9B16O48 | 9.812 | 1 | −809.13651 | 8.158 | 0.2789 |
| VASP | r2scan+rvv10 (charge -3) | 600 | Y6Ga9B16O48 | 9.812 | 1 | −809.09980 | 8.854 | 1.4066 |
| VASP | r2scan+rvv10 (charge -3) | 600 | Y6Ga9B16O48 | 9.812 | 1 | −809.05125 | 8.922 | 1.2587 |
| VASP | r2scan+rvv10 (charge -3) | 600 | Y6Ga9B16O48 | 9.812 | 1 | −809.13749 | 9.047 | 0.7417 |
| VASP | r2scan+rvv10 (charge -3) | 600 | Y6Ga9B16O48 | 9.812 | 1 | −809.00216 | 8.892 | 1.0441 |
| VASP | r2scan+rvv10 (charge -3) | 600 | Y6Ga9B16O48 | 9.812 | 1 | −809.11903 | 9.054 | 0.7982 |
| VASP | r2scan+rvv10 (charge -3) | 600 | Y6Ga9B16O48 | 9.812 | 1 | −809.07058 | 9.419 | 1.9346 |
| VASP | r2scan+rvv10 (charge -3) | 600 | Y6Ga9B16O48 | 9.812 | 1 | −808.97450 | 8.913 | 0.9782 |
| VASP | r2scan+rvv10 (charge -3) | 600 | Y6Ga9B16O48 | 9.812 | 1 | −809.16459 | 9.198 | 0.5543 |
| VASP | r2scan+rvv10 (charge -3) | 600 | Y6Ga9B16O48 | 9.812 | 1 | −809.03088 | 9.002 | 0.7636 |
| VASP | r2scan+rvv10 (charge -3) | 600 | Y6Ga9B16O48 | 9.812 | 1 | −808.55117 | 8.762 | 1.8393 |
| VASP | r2scan+rvv10 (charge -3) | 600 | Y6Ga9B16O48 | 9.812 | 1 | −808.21285 | 8.092 | 1.5588 |
